# Thermal expansion and heat capacity: Ba2Ge3Br16, polymorph S7

The nominal charges in Ba2Ge3Br16 are Ba +2, Ge +4 and Br -1.

The phonons here are calculated in the learned interatomic potential that was used for the structure search.

## Polymorph S7

The structure (P1, 42 atoms) was taken from DFT and relaxed again in the learned potential, since phonons need a structure at rest in the forces that are used. Its volume went from 35.888 to 35.745 Å³ per atom, a change of −0.4%, and the furthest that an atom moved within the cell was 0.116 Å. The conventional cell is then a = 9.807, b = 9.933 and c = 17.780 Å, with α = 89.2°, β = 84.2° and γ = 60.7°.

The force constants come from moving each of the 42 atoms of the primitive cell by ±0.02 Å along three axes, in a supercell of 1176 atoms whose shortest repeat is 36.1 Å. On a mesh of 10×10×4 wave vectors, which avoids Γ, the frequencies reach 10.50 THz and average 3.53 THz. The lowest is 0.07 THz, so none is imaginary.

The harmonic modes give the following.

| T (K) | Heat capacity at a fixed cell (J/(K mol of atoms)) | Vibrational entropy (J/(K mol of atoms)) |
| --- | --- | --- |
| 50 | 13.95 | 12.84 |
| 100 | 19.27 | 24.46 |
| 150 | 21.60 | 32.77 |
| 200 | 22.81 | 39.16 |
| 250 | 23.48 | 44.33 |
| 300 | 23.89 | 48.65 |
| 350 | 24.15 | 52.36 |
| 400 | 24.33 | 55.59 |
| 450 | 24.45 | 58.47 |
| 500 | 24.54 | 61.05 |
| 600 | 24.66 | 65.53 |
| 700 | 24.73 | 69.34 |
| 800 | 24.78 | 72.65 |
| 900 | 24.81 | 75.57 |
| 1000 | 24.84 | 78.18 |

As a test, six supercells were drawn from the harmonic phonons' own distribution of displacements, with zero-point motion. This is the rms force that the harmonic constants miss in them, as a share of the whole, at the first of 100, 300 and 600 K where it passes 40%. The test's supercell is smaller than the phonons', and has harmonic constants of its own. A large share need not shift an element's mean frequency much.

| T (K) | All atoms of S7 | Ge | Br | Ba |
| --- | --- | --- | --- | --- |
| 300 | 53% | 35% | 60% | 43% |

Polymorph S7's thermal expansion couldn't be calculated. To first order, warming to 300 K would strain it by 1.4% in the mean and 3.2% along one direction, and that theory is used only up to 1.7% and 3%. On the 10×10×4 mesh that gives the expansion, which can miss softer modes between its points, its lowest interpolated branch reaches 0.07 THz, and so soft a branch can make the strains from warming far too large. In S7 53% of the rms force at 300 K isn't harmonic, so its values at that temperature and above are rough. No separate long-range electric term is added to the phonons, so the splitting of longitudinal from transverse optical modes is missing at Γ and rough near it. Values above room temperature assume that the phase survives.
